# The defects' optical transitions: Ca2Mn2Al6Fe5HgO20, polymorph F1

The nominal charges in Ca2Mn2Al6Fe5HgO20 are Ca +2, Mn +3, Al +3, Fe +2, Hg +2 and O -2.

Light moves an electron faster than the atoms can follow. So a defect absorbs at its level's distance from a band plus the energy by which its new charge then relaxes, and emits at that distance less the relaxation of its old one. Each of those relaxation energies needs one charge calculated with the atoms where the other charge had left them.

The supercell of 108 atoms, the settings of VASP's r²SCAN+rVV10+U, the formation energy and the crystal's chemical potentials are those of the native point defects. There the perfect cell's energy was −1203.5506 eV, and the band edges gave E_v = 4.191 eV and a gap of 1.22 eV.

In such a cell the atoms screen the old charge q′, and only the electrons screen the new one, q. A unit charge's images cost 0.4450 eV with the electronic permittivity (as DFT gave it for the dielectric response, with principal values of 4.01, 4.04 and 4.10) and 0.1404 eV with the static one, so the relaxed atoms hold a charge p = −q′(1 − 0.1404/0.4450). After Gake, Kumagai, Freysoldt and Oba, the correction is then the old charge's own, less 0.4450(q′ + p)², plus 0.4450(q + p)², less (q + p)C + (q − q′)C′. C is the constant by which the sudden change of potential at the far atoms differs from a point charge's, and C′ is the old charge's such constant, from its table. That point charge is put on the atom with the largest share of the orbital, if that is over a quarter, and otherwise on the defect. A transition's error bar has those two constants' scatter and the two states' change with k. Levels in the gap were taken with common defects first. The list needn't be complete, and some of its defects may be rare.

## The Fe-on-Al antisite (0/−1)

Among the native defects, the two relaxed states gave these values.

| State | E_defect − E_perfect (eV) | Far atoms' constant (V) | E_corr (eV) | E_f against the pure elements, at E_F = 0 (eV) |
|---|---|---|---|---|
| Fe-on-Al antisite at 0 | −2.117 | 0.000 | 0.000 | 3.32 |
| Fe-on-Al antisite at −1 | 3.124 | −0.080 | 0.061 | 4.43 |

At charge 0, with the atoms of charge −1, VASP ended with these iterations and levels, in eV.

```
       N       E                     dE             d eps       ncg     rms          rms(c)
...
DAV:  14    -0.120516511954E+04   -0.30842E-02   -0.26551E-01  2168   0.122E+00    0.195E+00
DAV:  15    -0.120516398370E+04    0.11358E-02   -0.76102E-02  2208   0.748E-01    0.122E+00
DAV:  16    -0.120516635806E+04   -0.23744E-02   -0.31859E-02  1752   0.516E-01    0.809E-01
DAV:  17    -0.120516646456E+04   -0.10651E-03   -0.17048E-02  2280   0.440E-01    0.530E-01
DAV:  18    -0.120516665373E+04   -0.18917E-03   -0.50221E-03  2240   0.307E-01    0.255E-01
DAV:  19    -0.120516654517E+04    0.10856E-03   -0.17467E-03  1336   0.208E-01
   1 F= -.12051665E+04 E0= -.12051665E+04  d E =-.102712E-63  mag=   -12.9999

  free  energy   TOTEN  =     -1205.16654517 eV
  energy  without entropy=    -1205.16654517  energy(sigma->0) =    -1205.16654517

 spin component 1
 k-point     1 :       0.1880   -0.1470   -0.3750
  band No.  band energies     occupation
    345       3.6712      1.00000
    346       3.7943      1.00000
    347       3.8317      1.00000
    348       4.0028      1.00000
    349       4.0215      1.00000
    350       4.0507      1.00000
    351       4.8743      0.00000
    352       5.0792      0.00000
    353       5.1704      0.00000
    354       5.5263      0.00000
    355       5.5824      0.00000
    356       5.6330      0.00000
 spin component 2
 k-point     1 :       0.1880   -0.1470   -0.3750
  band No.  band energies     occupation
    358       3.4604      1.00000
    359       3.5180      1.00000
    360       3.6261      1.00000
    361       3.8194      1.00000
    362       4.1403      1.00000
    363       4.1823      1.00000
    364       6.4283      0.00000
    365       6.4730      0.00000
    366       6.5266      0.00000
    367       7.2102      0.00000
    368       7.2464      0.00000
    369       7.3373      0.00000
```

This single point took 6 min of wall time on 16 CPU cores. Its potentials at the atoms were these, and are compared with those of the old charge's relaxed cell. Its atoms are O 1 to 60, Al 61 to 77, Ca 78 to 83, Mn 84 to 89, Fe 90 to 105 and Hg 106 to 108.

```
       1 -73.7035       2 -73.5614       3 -74.7195       4 -74.3859       5 -74.6553
       6 -73.6161       7 -73.7804       8 -73.3798       9 -74.7402      10 -74.2229
      11 -73.8319      12 -73.7372      13 -73.3884      14 -73.7541      15 -75.0382
      16 -73.6215      17 -73.9701      18 -73.7569      19 -74.2539      20 -74.3720
      21 -73.6963      22 -73.3034      23 -74.3256      24 -74.3806      25 -74.1936
      26 -73.6561      27 -73.6498      28 -73.4578      29 -75.2164      30 -74.5998
      31 -73.7047      32 -73.6864      33 -73.4161      34 -73.6356      35 -74.5691
      36 -73.7746      37 -73.8908      38 -73.7124      39 -74.6979      40 -74.3639
      41 -73.6852      42 -73.2908      43 -74.3284      44 -74.4294      45 -74.1504
      46 -73.7554      47 -73.6131      48 -73.4467      49 -74.7485      50 -74.1983
      51 -73.6932      52 -73.6925      53 -73.3803      54 -73.6549      55 -74.5689
      56 -73.6388      57 -73.9144      58 -73.8079      59 -74.2400      60 -74.4017
      61 -76.6316      62 -77.2268      63 -77.2615      64 -76.9120      65 -77.1995
      66 -76.6867      67 -77.2389      68 -77.4197      69 -76.9210      70 -77.3162
      71 -77.1676      72 -76.6067      73 -77.1781      74 -77.2918      75 -76.9041
      76 -77.3016      77 -77.1859      78 -47.8223      79 -48.2905      80 -47.7598
      81 -48.2430      82 -47.7592      83 -48.2603      84 -74.3040      85 -74.1005
      86 -74.1923      87 -73.9164      88 -74.2753      89 -73.9119      90 -52.1769
      91 -52.0551      92 -52.6231      93 -50.2660      94 -52.5681      95 -53.2963
      96 -52.0339      97 -52.4261      98 -50.0764      99 -52.5478     100 -52.4756
     101 -52.0263     102 -52.6171     103 -50.0577     104 -52.4613     105 -52.4511
     106 -42.9127     107 -42.8842     108 -42.8710
```

Here p = 0.685, and C = 0.035 V with a scatter of 0.034 V, so the correction is 0.061 − 0.4450 × (−0.315)² + 0.4450 × (0.685)² − (0.685)(0.035) − (+1)(−0.080) = +0.281 eV. Charge 0 then relaxes by (−1205.1665 + (0.281)) − (−1205.6677 + (0.000)) = 0.78 eV.

At charge −1, with the atoms of charge 0, VASP ended with these iterations and levels, in eV.

```
       N       E                     dE             d eps       ncg     rms          rms(c)
...
DAV:  18    -0.120016555630E+04   -0.70069E-03   -0.39499E-03  2144   0.246E-01    0.259E-01
DAV:  19    -0.120016596788E+04   -0.41158E-03   -0.31226E-03  1928   0.232E-01    0.205E-01
DAV:  20    -0.120016642499E+04   -0.45711E-03   -0.16754E-03  1264   0.128E-01    0.156E-01
DAV:  21    -0.120016679110E+04   -0.36611E-03   -0.16376E-03  1112   0.100E-01    0.898E-02
DAV:  22    -0.120016704415E+04   -0.25304E-03   -0.93023E-04  1088   0.710E-02    0.971E-02
DAV:  23    -0.120016720250E+04   -0.15835E-03   -0.45606E-04   896   0.491E-02
   1 F= -.12001672E+04 E0= -.12001672E+04  d E =-.298888E-56  mag=   -11.9993

  free  energy   TOTEN  =     -1200.16720250 eV
  energy  without entropy=    -1200.16720250  energy(sigma->0) =    -1200.16720250

 spin component 1
 k-point     1 :       0.1880   -0.1470   -0.3750
  band No.  band energies     occupation
    346       3.7964      1.00000
    347       3.8253      1.00000
    348       3.8556      1.00000
    349       3.8931      1.00000
    350       4.1248      1.00000
    351       5.5639      1.00000
    352       6.0166      0.00000
    353       6.0424      0.00000
    354       6.1627      0.00000
    355       6.2016      0.00000
    356       6.2558      0.00000
    357       6.2611      0.00000
 spin component 2
 k-point     1 :       0.1880   -0.1470   -0.3750
  band No.  band energies     occupation
    358       3.4345      1.00000
    359       3.4675      1.00000
    360       3.6550      1.00000
    361       3.7203      1.00000
    362       3.9471      1.00000
    363       3.9870      1.00000
    364       6.1540      0.00000
    365       6.1979      0.00000
    366       6.2494      0.00000
    367       6.9410      0.00000
    368       7.0685      0.00000
    369       7.1584      0.00000
```

This single point took 6 min of wall time on 16 CPU cores. Its potentials at the atoms were these, and are compared with those of the old charge's relaxed cell. Its atoms are O 1 to 60, Al 61 to 77, Ca 78 to 83, Mn 84 to 89, Fe 90 to 105 and Hg 106 to 108.

```
       1 -74.1054       2 -73.9207       3 -73.9805       4 -73.9465       5 -73.7033
       6 -74.0327       7 -73.8644       8 -73.5124       9 -74.3728      10 -73.8075
      11 -74.2056      12 -73.8854      13 -73.8398      14 -73.9152      15 -74.0613
      16 -73.7745      17 -74.1052      18 -73.9541      19 -73.8508      20 -73.9065
      21 -74.1018      22 -73.6515      23 -73.9823      24 -73.9415      25 -73.7035
      26 -74.0519      27 -73.7380      28 -73.5122      29 -74.3577      30 -73.7922
      31 -74.1043      32 -73.7601      33 -73.8490      34 -73.9099      35 -74.0672
      36 -73.7810      37 -74.0660      38 -73.9534      39 -73.8374      40 -73.8864
      41 -74.0698      42 -73.6522      43 -73.9963      44 -73.9401      45 -73.7250
      46 -74.1487      47 -73.7449      48 -73.5217      49 -74.3635      50 -73.8015
      51 -74.0951      52 -73.7649      53 -73.8200      54 -73.9222      55 -74.0661
      56 -73.7729      57 -74.0592      58 -73.9814      59 -73.8436      60 -73.8895
      61 -76.9357      62 -77.5357      63 -77.1530      64 -77.3592      65 -76.9904
      66 -76.9318      67 -77.5218      68 -77.1603      69 -77.3638      70 -76.9892
      71 -77.4810      72 -76.9128      73 -77.4730      74 -77.1589      75 -77.3504
      76 -76.9859      77 -77.4818      78 -47.8219      79 -48.7355      80 -47.7978
      81 -48.7267      82 -47.8177      83 -48.7148      84 -73.8883      85 -73.8410
      86 -73.8810      87 -73.8452      88 -73.8788      89 -73.8302      90 -52.4488
      91 -52.2571      92 -51.5932      93 -50.1433      94 -51.9556      95 -51.5682
      96 -52.2690      97 -51.6273      98 -50.1240      99 -51.9484     100 -51.6026
     101 -52.2802     102 -51.5903     103 -50.1245     104 -51.9551     105 -51.6186
     106 -43.3270     107 -43.2945     108 -43.3030
```

Here p = 0.000, and C = −0.353 V with a scatter of 0.388 V, so the correction is 0.000 − 0.4450 × (0.000)² + 0.4450 × (−1.000)² − (−1.000)(−0.353) − (−1)(0.000) = +0.092 eV. Charge −1 then relaxes by (−1200.1672 + (0.092)) − (−1200.4269 + (0.061)) = 0.29 eV. At these atoms the electron is spread widely enough to count as a band's, so the defect's own relaxation energy may be larger than this.

The level is the difference of the two formation energies, 4.43 − (3.32) = 1.11 eV above the valence band. At charge −1 an electron is on a host Fe 6.0 Å away. A carrier spread out at the other charge's atoms, so the marked energies may be only bounds, with no band shape.

| The carrier comes from or goes to the | Zero-phonon line (eV) | Absorption (eV) | Emission (eV) | Width at 300 K (eV) |
|---|---|---|---|---|
| conduction band | 1.22 − 1.11 = 0.11 | 0.11 + 0.78 = 0.89 ± 0.15 | 0.11 − 0.29 = −0.18 ± 0.39 or less (so no light) |  |
| valence band | 1.11 | 1.11 + 0.29 = 1.40 ± 0.39 or more | 1.11 − 0.78 = 0.33 ± 0.15 |  |

## The Al-on-Mn antisite (+1/0)

Among the native defects, the two relaxed states gave these values.

| State | E_defect − E_perfect (eV) | Far atoms' constant (V) | E_corr (eV) | E_f against the pure elements, at E_F = 0 (eV) |
|---|---|---|---|---|
| Al-on-Mn antisite at +1 | −1.235 | 0.022 | 0.119 | −2.81 |
| Al-on-Mn antisite at 0 | 3.968 | 0.000 | 0.000 | −1.92 |

At charge +1, with the atoms of charge 0, VASP ended with these iterations and levels, in eV.

```
       N       E                     dE             d eps       ncg     rms          rms(c)
...
DAV:  14    -0.120423000409E+04    0.74862E-02   -0.21232E-01  2008   0.113E+00    0.201E+00
DAV:  15    -0.120423060952E+04   -0.60543E-03   -0.67941E-02  2240   0.665E-01    0.107E+00
DAV:  16    -0.120423481444E+04   -0.42049E-02   -0.19667E-02  2056   0.603E-01    0.476E-01
DAV:  17    -0.120423520284E+04   -0.38840E-03   -0.20303E-02  2184   0.452E-01    0.252E-01
DAV:  18    -0.120423508781E+04    0.11503E-03   -0.51114E-03  2112   0.234E-01    0.178E-01
DAV:  19    -0.120423492937E+04    0.15844E-03   -0.11082E-03  1288   0.116E-01
   1 F= -.12042349E+04 E0= -.12042349E+04  d E =-.231041E-59  mag=   -23.0002

  free  energy   TOTEN  =     -1204.23492937 eV
  energy  without entropy=    -1204.23492937  energy(sigma->0) =    -1204.23492937

 spin component 1
 k-point     1 :       0.1880   -0.1470   -0.3750
  band No.  band energies     occupation
    332       3.4842      1.00000
    333       3.5579      1.00000
    334       3.6965      1.00000
    335       3.7689      1.00000
    336       3.9980      1.00000
    337       4.0218      1.00000
    338       4.7649      0.00000
    339       4.9574      0.00000
    340       5.1697      0.00000
    341       5.4902      0.00000
    342       5.5995      0.00000
    343       5.6413      0.00000
 spin component 2
 k-point     1 :       0.1880   -0.1470   -0.3750
  band No.  band energies     occupation
    355       3.4804      1.00000
    356       3.5538      1.00000
    357       3.6786      1.00000
    358       3.8605      1.00000
    359       4.1691      1.00000
    360       4.2065      1.00000
    361       7.3528      0.00000
    362       7.4665      0.00000
    363       7.5067      0.00000
    364       7.5900      0.00000
    365       7.6466      0.00000
    366       7.7848      0.00000
```

This single point took 6 min of wall time on 16 CPU cores. Its potentials at the atoms were these, and are compared with those of the old charge's relaxed cell. Its atoms are O 1 to 60, Al 61 to 79, Ca 80 to 85, Mn 86 to 90, Fe 91 to 105 and Hg 106 to 108.

```
       1 -73.7471       2 -73.3458       3 -74.7244       4 -74.4625       5 -74.5443
       6 -73.6002       7 -74.0692       8 -73.3296       9 -74.6867      10 -74.2079
      11 -73.7602      12 -73.7154      13 -73.3401      14 -73.6465      15 -75.1728
      16 -73.6937      17 -73.9635      18 -73.6690      19 -74.1545      20 -74.3451
      21 -73.6773      22 -73.3879      23 -74.2559      24 -74.3182      25 -74.2129
      26 -73.6737      27 -73.7179      28 -73.3645      29 -75.0675      30 -74.6051
      31 -73.7301      32 -73.7623      33 -73.3450      34 -73.5556      35 -74.4619
      36 -74.0793      37 -73.9202      38 -73.6057      39 -74.8115      40 -74.2895
      41 -73.7524      42 -73.3785      43 -74.2611      44 -74.3097      45 -74.1015
      46 -73.6174      47 -73.6900      48 -73.3326      49 -74.7068      50 -74.1347
      51 -73.6821      52 -74.0335      53 -73.3325      54 -73.5362      55 -74.4533
      56 -73.7168      57 -73.9583      58 -73.6806      59 -74.1584      60 -74.4507
      61 -76.5399      62 -77.3263      63 -77.3434      64 -76.8619      65 -77.1710
      66 -77.3563      67 -77.8300      68 -76.5642      69 -77.3296      70 -77.4816
      71 -76.9574      72 -77.2634      73 -77.2888      74 -76.5103      75 -77.3040
      76 -77.3816      77 -76.8443      78 -77.2304      79 -77.3296      80 -47.7886
      81 -48.2500      82 -47.6737      83 -48.2111      84 -47.6688      85 -48.2157
      86 -74.2289      87 -74.1632      88 -74.0263      89 -74.2646      90 -74.0237
      91 -52.1698      92 -52.8339      93 -50.1262      94 -52.6472      95 -53.3730
      96 -52.1375      97 -52.3666      98 -50.0109      99 -52.4933     100 -52.4174
     101 -52.1452     102 -52.4908     103 -49.9682     104 -52.4051     105 -52.4034
     106 -42.8100     107 -42.8195     108 -42.8020
```

Here p = 0.000, and C = 0.030 V with a scatter of 0.030 V, so the correction is 0.000 − 0.4450 × (0.000)² + 0.4450 × (1.000)² − (1.000)(0.030) − (+1)(0.000) = +0.415 eV. Charge +1 then relaxes by (−1204.2349 + (0.415)) − (−1204.7853 + (0.119)) = 0.85 eV.

At charge 0, with the atoms of charge +1, VASP ended with these iterations and levels, in eV.

```
       N       E                     dE             d eps       ncg     rms          rms(c)
...
DAV:  19    -0.119923770076E+04   -0.21042E-02   -0.59313E-03  2112   0.383E-01    0.239E-01
DAV:  20    -0.119923846551E+04   -0.76475E-03   -0.22382E-03  1616   0.157E-01    0.213E-01
DAV:  21    -0.119923879043E+04   -0.32492E-03   -0.50162E-04  1032   0.137E-01    0.153E-01
DAV:  22    -0.119923919321E+04   -0.40278E-03   -0.91139E-04  1224   0.105E-01    0.130E-01
DAV:  23    -0.119923943434E+04   -0.24114E-03   -0.41219E-04   936   0.684E-02    0.103E-01
DAV:  24    -0.119923953995E+04   -0.10560E-03   -0.14578E-04   864   0.546E-02
   1 F= -.11992395E+04 E0= -.11992395E+04  d E =-.247046E-13  mag=   -22.0024

  free  energy   TOTEN  =     -1199.23953995 eV
  energy  without entropy=    -1199.23953995  energy(sigma->0) =    -1199.23953995

 spin component 1
 k-point     1 :       0.1880   -0.1470   -0.3750
  band No.  band energies     occupation
    333       3.6703      1.00000
    334       3.7289      1.00000
    335       3.7813      1.00000
    336       3.8201      1.00000
    337       4.0071      1.00000
    338       5.6081      1.00000
    339       6.0432      0.00000
    340       6.0728      0.00000
    341       6.1004      0.00000
    342       6.1372      0.00000
    343       6.1487      0.00000
    344       6.1606      0.00000
 spin component 2
 k-point     1 :       0.1880   -0.1470   -0.3750
  band No.  band energies     occupation
    355       3.4516      1.00000
    356       3.5095      1.00000
    357       3.7518      1.00000
    358       3.7930      1.00000
    359       3.9961      1.00000
    360       4.0536      1.00000
    361       7.2181      0.00000
    362       7.3428      0.00000
    363       7.3512      0.00000
    364       7.6147      0.00000
    365       7.6330      0.00000
    366       7.7875      0.00000
```

This single point took 7 min of wall time on 16 CPU cores. Its potentials at the atoms were these, and are compared with those of the old charge's relaxed cell. Its atoms are O 1 to 60, Al 61 to 79, Ca 80 to 85, Mn 86 to 90, Fe 91 to 105 and Hg 106 to 108.

```
       1 -74.1759       2 -73.7404       3 -73.9030       4 -73.8921       5 -73.5969
       6 -74.0564       7 -74.1135       8 -73.4455       9 -74.3395      10 -73.7969
      11 -74.1703      12 -73.8868      13 -73.8000      14 -73.7933      15 -74.0703
      16 -73.8743      17 -74.1209      18 -73.8471      19 -73.7848      20 -73.8963
      21 -74.1118      22 -73.7646      23 -73.8992      24 -73.8712      25 -73.6354
      26 -74.1103      27 -73.8266      28 -73.3944      29 -74.1954      30 -73.6876
      31 -74.1697      32 -73.8749      33 -73.8039      34 -73.8162      35 -74.0065
      36 -74.0738      37 -74.1184      38 -73.8705      39 -73.6686      40 -73.8116
      41 -74.1736      42 -73.7718      43 -73.9126      44 -73.8635      45 -73.7131
      46 -74.0659      47 -73.8360      48 -73.4055      49 -74.2452      50 -73.7352
      51 -74.1173      52 -74.0831      53 -73.7889      54 -73.8259      55 -74.0013
      56 -73.8794      57 -74.1136      58 -73.8532      59 -73.7906      60 -73.8121
      61 -76.8413      62 -77.6625      63 -77.2402      64 -77.3307      65 -76.9354
      66 -77.6808      67 -77.6734      68 -76.8104      69 -77.6341      70 -77.1838
      71 -77.4303      72 -76.8818      73 -77.6235      74 -76.8228      75 -77.6298
      76 -77.2141      77 -77.3227      78 -76.9117      79 -77.6518      80 -47.7386
      81 -48.6799      82 -47.7238      83 -48.6957      84 -47.7454      85 -48.6843
      86 -73.8280      87 -73.8339      88 -74.0003      89 -73.8273      90 -73.9951
      91 -52.4213      92 -51.3913      93 -50.0015      94 -52.0404      95 -51.2603
      96 -52.4228      97 -51.6839      98 -50.0228      99 -51.9054     100 -51.6154
     101 -52.4385     102 -51.5596     103 -50.0587     104 -51.9161     105 -51.7000
     106 -43.2337     107 -43.2374     108 -43.2452
```

Here p = −0.685, and C = −0.199 V with a scatter of 0.280 V, so the correction is 0.119 − 0.4450 × (0.315)² + 0.4450 × (−0.685)² − (−0.685)(−0.199) − (−1)(0.022) = +0.168 eV. Charge 0 then relaxes by (−1199.2395 + (0.168)) − (−1199.5824 + (0.000)) = 0.51 eV. At these atoms the electron is spread widely enough to count as a band's, so the defect's own relaxation energy may be larger than this.

The level is the difference of the two formation energies, −1.92 − (−2.81) = 0.89 eV above the valence band. At charge 0 an electron is on a host Fe 3.5 Å away. A carrier spread out at the other charge's atoms, so the marked energies may be only bounds, with no band shape.

| The carrier comes from or goes to the | Zero-phonon line (eV) | Absorption (eV) | Emission (eV) | Width at 300 K (eV) |
|---|---|---|---|---|
| conduction band | 1.22 − 0.89 = 0.33 | 0.33 + 0.85 = 1.17 ± 0.55 | 0.33 − 0.51 = −0.18 ± 0.59 or less (so no light) |  |
| valence band | 0.89 | 0.89 + 0.51 = 1.40 ± 0.59 or more | 0.89 − 0.85 = 0.05 ± 0.55 |  |

## The Fe-on-Ca antisite (+1/0)

Among the native defects, the two relaxed states gave these values.

| State | E_defect − E_perfect (eV) | Far atoms' constant (V) | E_corr (eV) | E_f against the pure elements, at E_F = 0 (eV) |
|---|---|---|---|---|
| Fe-on-Ca antisite at +1 | −6.048 | 0.064 | 0.077 | 3.57 |
| Fe-on-Ca antisite at 0 | −1.779 | 0.000 | 0.000 | 3.58 |

At charge +1, with the atoms of charge 0, VASP ended with these iterations and levels, in eV.

```
       N       E                     dE             d eps       ncg     rms          rms(c)
DAV:   1    -0.120942694601E+04   -0.12094E+04   -0.76297E-03   864   0.416E-01    0.106E+00
DAV:   2    -0.120942559732E+04    0.13487E-02   -0.30638E-03   888   0.120E-01    0.803E-01
DAV:   3    -0.120942571921E+04   -0.12189E-03   -0.60067E-04   864   0.813E-02
   1 F= -.12094257E+04 E0= -.12094184E+04  d E =-.145686E-01  mag=   -13.6267

  free  energy   TOTEN  =     -1209.42571921 eV
  energy  without entropy=    -1209.41115058  energy(sigma->0) =    -1209.41843490

 spin component 1
 k-point     1 :       0.1880   -0.1470   -0.3750
  band No.  band energies     occupation
    341       3.6293      1.00000
    342       3.6761      1.00000
    343       3.7278      1.00000
    344       3.7493      1.00000
    345       3.8288      1.00000
    346       4.0508      0.78597
    347       5.4726      0.00000
    348       5.5694      0.00000
    349       5.7233      0.00000
    350       5.7709      0.00000
    351       5.8333      0.00000
    352       5.9539      0.00000
 spin component 2
 k-point     1 :       0.1880   -0.1470   -0.3750
  band No.  band energies     occupation
    354       3.3899      1.00000
    355       3.4510      1.00000
    356       3.5030      1.00000
    357       3.5690      1.00000
    358       3.7713      1.00000
    359       4.0540      0.71448
    360       4.0620      0.49955
    361       6.8033      0.00000
    362       6.9323      0.00000
    363       6.9701      0.00000
    364       7.0195      0.00000
    365       7.0533      0.00000
```

This single point took 61 min of wall time on 16 CPU cores. Its potentials at the atoms were these, and are compared with those of the old charge's relaxed cell. Its atoms are O 1 to 60, Al 61 to 78, Ca 79 to 83, Mn 84 to 89, Fe 90 to 105 and Hg 106 to 108.

```
       1 -73.7957       2 -73.4036       3 -74.6173       4 -74.4316       5 -74.1237
       6 -73.7412       7 -73.6756       8 -73.2660       9 -74.8756      10 -74.1576
      11 -73.7928      12 -73.7831      13 -73.6139      14 -73.9952      15 -74.5426
      16 -73.7701      17 -73.8720      18 -74.2089      19 -74.1653      20 -74.1715
      21 -73.7908      22 -73.4917      23 -74.1543      24 -74.1826      25 -74.0959
      26 -73.7611      27 -73.6825      28 -73.4576      29 -74.7093      30 -74.1592
      31 -73.7838      32 -73.7750      33 -73.6496      34 -73.8308      35 -74.4455
      36 -73.7438      37 -73.8831      38 -74.0416      39 -74.3679      40 -74.1591
      41 -73.7643      42 -73.4805      43 -74.2742      44 -74.1873      45 -74.0813
      46 -73.6985      47 -73.6683      48 -73.4266      49 -74.7178      50 -74.1070
      51 -73.8080      52 -73.7582      53 -73.6117      54 -74.0556      55 -74.4688
      56 -73.7741      57 -73.8842      58 -73.8138      59 -74.1284      60 -74.1381
      61 -76.7071      62 -77.2757      63 -77.2924      64 -76.9977      65 -77.0748
      66 -77.2818      67 -76.8564      68 -77.2819      69 -77.2156      70 -77.0189
      71 -77.1523      72 -77.2818      73 -76.7457      74 -77.2803      75 -77.2250
      76 -77.0013      77 -77.2144      78 -77.2831      79 -48.2384      80 -47.9591
      81 -48.4296      82 -47.8551      83 -48.7518      84 -74.1250      85 -74.1398
      86 -74.1255      87 -74.1249      88 -74.1413      89 -74.1312      90 -50.2307
      91 -52.1006      92 -52.4488      93 -50.3865      94 -52.5274      95 -52.4880
      96 -52.1139      97 -52.3143      98 -50.4466      99 -52.3066     100 -52.3146
     101 -52.1488     102 -52.3298     103 -51.1819     104 -52.3608     105 -52.4118
     106 -43.3273     107 -43.1628     108 -43.1717
```

Here p = 0.000, and C = 0.189 V with a scatter of 0.133 V, so the correction is 0.000 − 0.4450 × (0.000)² + 0.4450 × (1.000)² − (1.000)(0.189) − (+1)(0.000) = +0.256 eV. Charge +1 then relaxes by (−1209.4184 + (0.256)) − (−1209.5985 + (0.077)) = 0.36 eV. At these atoms the hole is spread widely enough to count as a band's, so the defect's own relaxation energy may be larger than this.

At charge 0, with the atoms of charge +1, VASP ended with these iterations and levels, in eV.

```
       N       E                     dE             d eps       ncg     rms          rms(c)
...
DAV:  45    -0.120498461109E+04   -0.72538E-03   -0.55982E-03  1320   0.168E-01    0.779E-02
DAV:  46    -0.120498512822E+04   -0.51713E-03   -0.35629E-03  1200   0.126E-01    0.778E-02
DAV:  47    -0.120498546615E+04   -0.33793E-03   -0.15319E-03   976   0.814E-02    0.559E-02
DAV:  48    -0.120498571165E+04   -0.24550E-03   -0.23556E-03  1032   0.971E-02    0.590E-02
DAV:  49    -0.120498583153E+04   -0.11987E-03   -0.81546E-03  1448   0.179E-01    0.492E-02
DAV:  50    -0.120498597853E+04   -0.14701E-03   -0.16704E-03  1200   0.103E-01
   1 F= -.12049860E+04 E0= -.12049860E+04  d E =-.214636E-53  mag=   -14.0002

  free  energy   TOTEN  =     -1204.98597853 eV
  energy  without entropy=    -1204.98597853  energy(sigma->0) =    -1204.98597853

 spin component 1
 k-point     1 :       0.1880   -0.1470   -0.3750
  band No.  band energies     occupation
    341       3.5868      1.00000
    342       3.6112      1.00000
    343       3.6897      1.00000
    344       3.8490      1.00000
    345       3.9180      1.00000
    346       4.1418      1.00000
    347       5.3688      0.00000
    348       5.4782      0.00000
    349       5.6196      0.00000
    350       5.6671      0.00000
    351       5.7276      0.00000
    352       5.8367      0.00000
 spin component 2
 k-point     1 :       0.1880   -0.1470   -0.3750
  band No.  band energies     occupation
    355       3.4933      1.00000
    356       3.5417      1.00000
    357       3.7331      1.00000
    358       3.8658      1.00000
    359       4.0751      1.00000
    360       4.8315      1.00000
    361       7.1177      0.00000
    362       7.3099      0.00000
    363       7.3471      0.00000
    364       7.4615      0.00000
    365       7.5275      0.00000
    366       7.6189      0.00000
```

This single point took 17 min of wall time on 16 CPU cores. Its potentials at the atoms were these, and are compared with those of the old charge's relaxed cell. Its atoms are O 1 to 60, Al 61 to 78, Ca 79 to 83, Mn 84 to 89, Fe 90 to 105 and Hg 106 to 108.

```
       1 -73.9470       2 -73.1489       3 -74.5848       4 -74.4029       5 -74.3114
       6 -73.8807       7 -73.8070       8 -73.1666       9 -74.4346      10 -74.2415
      11 -73.9305      12 -73.8086      13 -73.4143      14 -73.7576      15 -74.6668
      16 -73.7907      17 -74.0829      18 -73.9849      19 -74.2056      20 -74.2586
      21 -73.9004      22 -73.5611      23 -74.3114      24 -74.2364      25 -74.2831
      26 -73.9715      27 -73.8610      28 -73.2059      29 -74.7673      30 -74.3440
      31 -73.9785      32 -73.8638      33 -73.5895      34 -73.6975      35 -74.5722
      36 -73.8445      37 -74.0910      38 -73.3687      39 -74.4486      40 -74.3508
      41 -73.9390      42 -73.5569      43 -74.2753      44 -74.3289      45 -74.1859
      46 -73.8337      47 -73.8401      48 -73.3357      49 -74.7740      50 -74.2954
      51 -73.9067      52 -73.8654      53 -73.4334      54 -73.3562      55 -74.6000
      56 -73.8627      57 -74.0485      58 -73.7081      59 -74.1877      60 -74.3291
      61 -76.4838      62 -77.4156      63 -77.4834      64 -77.1335      65 -77.1447
      66 -77.4226      67 -76.7491      68 -77.4668      69 -77.4284      70 -77.1846
      71 -77.1632      72 -77.4907      73 -76.5268      74 -77.4841      75 -77.4329
      76 -77.1402      77 -77.2764      78 -77.4628      79 -48.1933      80 -47.8485
      81 -48.3877      82 -47.7513      83 -48.5929      84 -74.2785      85 -74.0977
      86 -74.2749      87 -74.0318      88 -74.2803      89 -74.0512      90 -49.9243
      91 -52.2629      92 -52.5642      93 -50.1248      94 -52.5071      95 -52.6182
      96 -52.2729      97 -52.3505      98 -50.0980      99 -52.4575     100 -52.4556
     101 -52.1676     102 -52.4708     103 -49.4298     104 -52.5037     105 -52.4325
     106 -42.6814     107 -43.0980     108 -43.1023
```

Here p = −0.685, and C = −0.054 V with a scatter of 0.074 V, so the correction is 0.077 − 0.4450 × (0.315)² + 0.4450 × (−0.685)² − (−0.685)(−0.054) − (−1)(0.064) = +0.268 eV. Charge 0 then relaxes by (−1204.9860 + (0.268)) − (−1205.3292 + (0.000)) = 0.61 eV.

The level is the difference of the two formation energies, 3.58 − (3.57) = 0.00 eV above the valence band. At charge +1 the hole is on a host Fe 3.4 Å away. A carrier spread out at the other charge's atoms, so the marked energies may be only bounds, with no band shape.

| The carrier comes from or goes to the | Zero-phonon line (eV) | Absorption (eV) | Emission (eV) | Width at 300 K (eV) |
|---|---|---|---|---|
| conduction band | 1.22 − 0.00 = 1.22 | 1.22 + 0.36 = 1.58 ± 0.14 or more | 1.22 − 0.61 = 0.61 ± 0.09 |  |
| valence band | 0.00 | 0.00 + 0.61 = 0.61 ± 0.09 | 0.00 − 0.36 = −0.36 ± 0.14 or less (so no light) |  |

## Limits

Only two points fix each parabola, so a large change of structure is described roughly. No transition's strength was calculated, nor the rate at which it would pass without light, so these are where bands would lie and not how bright they would be. An absorption above the gap would be hidden by the crystal's own. The error bars leave out the cell's size and the functional. The Ca-on-Fe antisite (0/−1) is left out, as the orbital that would be filled or emptied is centred far from the defect.
